# A search for the voltage window for F1-1: Na4Tl2Zn12Ag3Hg3Au36

Its self-consistent runs, the preliminary ones and those for corrections included. Energies and band edges depend on the cutoff and k-points, and different programs and functionals share no zero
| Program | Functional | Cutoff (eV) | Cell | Å³/atom | k-points | Energy (eV) | Pressure (GPa) | Largest force (eV/Å) |
| --- | --- | --- | --- | --- | --- | --- | --- | --- |
| VASP | r2scan+rvv10 (spin) | 500 | Zn1Au1 | 15.577 | 14 | −58.32017 |  | 0.0000 |
| VASP | r2scan+rvv10 | 600 | Zn1Au1 | 15.433 | 35 | −58.35325 | 0.051 | 0.0000 |
| VASP | r2scan+rvv10 (spin) | 500 | Zn1Au1 | 15.433 | 60 | −58.35395 |  | 0.0000 |
| VASP | r2scan+rvv10 | 500 | Zn1Au1 | 15.433 | 60 | −58.35395 |  | 0.0000 |
| VASP | r2scan+rvv10 | 600 | Zn1Au1 | 15.433 | 140 | −58.36257 | −0.174 | 0.0000 |
| VASP | r2scan+rvv10 (spin) | 500 | Zn4Au12 | 16.820 | 8 | −629.19982 |  | 0.0458 |
| VASP | r2scan+rvv10 | 600 | Zn4Au12 | 16.355 | 12 | −629.49944 | −0.130 | 0.0105 |
| VASP | r2scan+rvv10 (spin) | 500 | Zn4Au12 | 16.355 | 27 | −629.42991 |  | 0.0326 |
| VASP | r2scan+rvv10 | 500 | Zn4Au12 | 16.355 | 27 | −629.42991 |  | 0.0357 |
| VASP | r2scan+rvv10 | 600 | Zn4Au12 | 16.355 | 42 | −629.50328 | 0.212 | 0.0704 |
| VASP | r2scan+rvv10 (spin) | 500 | Tl1Hg3 | 27.363 | 8 | −198.65180 |  | 0.0000 |
| VASP | r2scan+rvv10 | 600 | Tl1Hg3 | 26.381 | 10 | −198.79467 | 0.054 | 0.0000 |
| VASP | r2scan+rvv10 (spin) | 500 | Tl1Hg3 | 26.381 | 19 | −198.78901 |  | 0.0000 |
| VASP | r2scan+rvv10 | 500 | Tl1Hg3 | 26.381 | 19 | −198.78901 |  | 0.0000 |
| VASP | r2scan+rvv10 | 600 | Tl1Hg3 | 26.381 | 56 | −198.81708 | −0.273 | 0.0000 |
| VASP | r2scan+rvv10 (spin) | 500 | Au2Zn1Ag1 | 16.673 | 16 | −126.71312 |  | 0.0466 |
| VASP | r2scan+rvv10 | 600 | Au2Zn1Ag1 | 16.256 | 18 | −126.76081 | −0.077 | 0.0013 |
| VASP | r2scan+rvv10 (spin) | 500 | Au2Zn1Ag1 | 16.256 | 50 | −126.73096 |  | 0.0316 |
| VASP | r2scan+rvv10 | 500 | Au2Zn1Ag1 | 16.256 | 50 | −126.73096 |  | 0.0259 |
| VASP | r2scan+rvv10 | 600 | Au2Zn1Ag1 | 16.256 | 165 | −126.76214 | −0.031 | 0.0093 |
| VASP | r2scan+rvv10 (spin) | 500 | Au8Hg1Na3 | 20.239 | 5 | −457.23284 |  | 0.1447 |
| VASP | r2scan+rvv10 | 600 | Au8Hg1Na3 | 19.809 | 8 | −457.14643 | 0.013 | 0.0211 |
| VASP | r2scan+rvv10 (spin) | 500 | Au8Hg1Na3 | 19.809 | 16 | −457.27569 |  | 0.1457 |
| VASP | r2scan+rvv10 | 500 | Au8Hg1Na3 | 19.809 | 16 | −457.27568 |  | 0.1450 |
| VASP | r2scan+rvv10 | 600 | Au8Hg1Na3 | 19.809 | 28 | −457.25711 | −0.215 | 0.1474 |
| VASP | r2scan+rvv10 (spin) | 500 | Na3Tl1Au8 | 20.520 | 5 | −460.97585 |  | 0.1210 |
| VASP | r2scan+rvv10 | 600 | Na3Tl1Au8 | 20.190 | 8 | −460.97087 | −0.014 | 0.0070 |
| VASP | r2scan+rvv10 (spin) | 500 | Na3Tl1Au8 | 20.190 | 16 | −461.01485 |  | 0.2136 |
| VASP | r2scan+rvv10 | 500 | Na3Tl1Au8 | 20.190 | 16 | −461.01484 |  | 0.2131 |
| VASP | r2scan+rvv10 | 600 | Na3Tl1Au8 | 20.190 | 28 | −460.99208 | −0.276 | 0.2528 |
| VASP | r2scan+rvv10 | 600 | Na3Tl1Au8 | 20.055 | 28 | −461.06790 | 0.045 | 0.0168 |
| VASP | r2scan+rvv10 (spin) | 500 | Na2Au4 | 20.309 | 8 | −206.28670 |  | 0.0000 |
| VASP | r2scan+rvv10 | 600 | Na2Au4 | 19.809 | 8 | −206.32498 | 0.049 | 0.0000 |
| VASP | r2scan+rvv10 (spin) | 500 | Na2Au4 | 19.809 | 16 | −206.42751 |  | 0.0000 |
| VASP | r2scan+rvv10 | 500 | Na2Au4 | 19.809 | 16 | −206.42750 |  | 0.0000 |
| VASP | r2scan+rvv10 | 600 | Na2Au4 | 19.809 | 20 | −206.40251 | −0.011 | 0.0000 |
| VASP | r2scan+rvv10 (spin) | 500 | Au2Tl2 | 24.145 | 20 | −204.35172 |  | 0.1104 |
| VASP | r2scan+rvv10 | 600 | Au2Tl2 | 23.017 | 28 | −204.34654 | 0.014 | 0.0062 |
| VASP | r2scan+rvv10 (spin) | 500 | Au2Tl2 | 23.017 | 84 | −204.21382 |  | 0.1192 |
| VASP | r2scan+rvv10 | 500 | Au2Tl2 | 23.017 | 84 | −204.21381 |  | 0.1165 |
| VASP | r2scan+rvv10 | 600 | Au2Tl2 | 23.017 | 342 | −204.23861 | 0.277 | 0.0859 |
| VASP | r2scan+rvv10 (spin) | 500 | Ag1Au1 | 17.604 | 24 | −68.32530 |  | 0.0000 |
| VASP | r2scan+rvv10 | 600 | Ag1Au1 | 17.096 | 60 | −68.33997 | −0.061 | 0.0000 |
| VASP | r2scan+rvv10 (spin) | 500 | Ag1Au1 | 17.096 | 120 | −68.32110 |  | 0.0000 |
| VASP | r2scan+rvv10 | 500 | Ag1Au1 | 17.096 | 120 | −68.32110 |  | 0.0000 |
| VASP | r2scan+rvv10 | 600 | Ag1Au1 | 17.096 | 275 | −68.34628 | −0.111 | 0.0000 |
| VASP | r2scan+rvv10 (spin) | 500 | Au2Tl6 | 27.401 | 11 | −414.38655 |  | 0.1940 |
| VASP | r2scan+rvv10 | 600 | Au2Tl6 | 26.396 | 15 | −414.83175 | −0.023 | 0.0094 |
| VASP | r2scan+rvv10 | 600 | Au2Tl6 | 26.396 | 52 | −414.67992 | 0.277 | 0.0635 |
| VASP | r2scan+rvv10 | 600 | Au2Tl6 | 26.418 | 52 | −414.74492 | −0.029 | 0.0060 |
| VASP | r2scan+rvv10 (spin) | 500 | Zn1Au2 | 16.460 | 26 | −107.83384 |  | 0.0785 |
| VASP | r2scan+rvv10 | 600 | Zn1Au2 | 16.029 | 40 | −107.86064 | −0.003 | 0.0034 |
| VASP | r2scan+rvv10 (spin) | 500 | Zn1Au2 | 16.029 | 93 | −107.83729 |  | 0.0024 |
| VASP | r2scan+rvv10 | 500 | Zn1Au2 | 16.029 | 93 | −107.83729 |  | 0.0006 |
| VASP | r2scan+rvv10 | 600 | Zn1Au2 | 16.029 | 363 | −107.86484 | 0.148 | 0.0042 |
| VASP | r2scan+rvv10 (spin) | 500 | Zn4Au4 | 15.946 | 8 | −233.58791 |  | 0.0429 |
| VASP | r2scan+rvv10 | 600 | Zn4Au4 | 15.706 | 8 | −233.61885 | −0.214 | 0.0004 |
| VASP | r2scan+rvv10 (spin) | 500 | Zn4Au4 | 15.706 | 22 | −233.46936 |  | 0.0362 |
| VASP | r2scan+rvv10 | 500 | Zn4Au4 | 15.706 | 22 | −233.46937 |  | 0.0359 |
| VASP | r2scan+rvv10 | 600 | Zn4Au4 | 15.706 | 35 | −233.53750 | −0.365 | 0.0175 |
| VASP | r2scan+rvv10 (spin) | 500 | Tl3Hg8 | 27.312 | 9 | −547.63129 |  | 0.0531 |
| VASP | r2scan+rvv10 | 600 | Tl3Hg8 | 26.096 | 13 | −547.74472 | −0.013 | 0.0055 |
| VASP | r2scan+rvv10 | 600 | Tl3Hg8 | 26.056 | 13 | −547.74489 | 0.073 | 0.0061 |
| VASP | r2scan+rvv10 (spin) | 500 | Tl3Hg8 | 26.056 | 36 | −547.55850 |  | 0.0450 |
| VASP | r2scan+rvv10 | 500 | Tl3Hg8 | 26.056 | 36 | −547.55849 |  | 0.0453 |
| VASP | r2scan+rvv10 | 600 | Tl3Hg8 | 26.056 | 64 | −547.63668 | 0.309 | 0.0265 |
| VASP | r2scan+rvv10 (spin) | 500 | Na1Tl1Au4 | 20.816 | 8 | −254.58607 |  | 0.0845 |
| VASP | r2scan+rvv10 | 600 | Na1Tl1Au4 | 20.453 | 8 | −254.61597 | 0.058 | 0.0092 |
| VASP | r2scan+rvv10 (spin) | 500 | Na1Tl1Au4 | 20.453 | 16 | −254.63112 |  | 0.0478 |
| VASP | r2scan+rvv10 | 500 | Na1Tl1Au4 | 20.453 | 16 | −254.63111 |  | 0.0500 |
| VASP | r2scan+rvv10 | 600 | Na1Tl1Au4 | 20.453 | 20 | −254.65794 | −0.441 | 0.0741 |
| VASP | r2scan+rvv10 (spin) | 500 | Zn8Au24 | 16.818 | 6 | −1258.71088 |  | 0.0884 |
| VASP | r2scan+rvv10 | 600 | Zn8Au24 | 16.375 | 6 | −1259.00347 | 0.009 | 0.0092 |
| VASP | r2scan+rvv10 (spin) | 500 | Zn8Au24 | 16.375 | 10 | −1259.09262 |  | 0.0616 |
| VASP | r2scan+rvv10 | 500 | Zn8Au24 | 16.375 | 10 | −1259.09263 |  | 0.0634 |
| VASP | r2scan+rvv10 | 600 | Zn8Au24 | 16.375 | 18 | −1259.03930 | 0.037 | 0.0325 |
| VASP | r2scan+rvv10 (spin) | 500 | Tl2Hg4Au2 | 24.692 | 15 | −399.08031 |  | 0.0841 |
| VASP | r2scan+rvv10 | 600 | Tl2Hg4Au2 | 23.742 | 17 | −399.30824 | 0.020 | 0.0079 |
| VASP | r2scan+rvv10 (spin) | 500 | Tl2Hg4Au2 | 23.742 | 44 | −399.11838 |  | 0.0522 |
| VASP | r2scan+rvv10 | 500 | Tl2Hg4Au2 | 23.742 | 44 | −399.11838 |  | 0.0509 |
| VASP | r2scan+rvv10 | 600 | Tl2Hg4Au2 | 23.742 | 84 | −399.15411 | 0.517 | 0.0647 |
| VASP | r2scan+rvv10 (spin) | 500 | Hg10Tl2 | 27.509 | 8 | −592.47629 |  | 0.0950 |
| VASP | r2scan+rvv10 | 600 | Hg10Tl2 | 25.748 | 12 | −592.23804 | 0.053 | 0.0171 |
| VASP | r2scan+rvv10 | 600 | Hg10Tl2 | 25.415 | 10 | −592.83770 | −0.056 | 0.0096 |
| VASP | r2scan+rvv10 (spin) | 500 | Hg10Tl2 | 25.415 | 24 | −592.24160 |  | 0.0396 |
| VASP | r2scan+rvv10 | 500 | Hg10Tl2 | 25.415 | 24 | −592.24159 |  | 0.0395 |
| VASP | r2scan+rvv10 | 600 | Hg10Tl2 | 25.415 | 36 | −592.29709 | 0.648 | 0.0475 |
| VASP | r2scan+rvv10 | 600 | Hg10Tl2 | 25.792 | 36 | −592.49073 | 0.061 | 0.0046 |
